# Inelastic neutron scattering: NaZn2AsSe, polymorph F2-2

The nominal charges in NaZn2AsSe are Na +1, Zn +2, As -3 and Se -2.

Inelastic neutron scattering of polymorph F2-2: peaks of a powder's coherent one-phonon spectrum at 20 K, from the learned potential's phonons, averaged over Q from 2 to 10 1/Å
A peak is a bin, 0.47 meV wide, that stands over three combined standard errors above the dip between it and any higher one. The search starts after the first bin that lies wholly above 0.1 THz, and at most the ten highest are listed.
| Energy (meV) | THz | S (fm² per meV and atom) | Standard error of S over ten batches of directions |
| --- | --- | --- | --- |
| 6.3 | 1.52 | 0.3169 | ±0.0128 |
| 7.7 | 1.86 | 0.2978 | ±0.0078 |
| 11.9 | 2.88 | 0.1617 | ±0.0066 |
| 15.6 | 3.78 | 0.1613 | ±0.0034 |
| 17.0 | 4.12 | 0.1325 | ±0.0026 |
| 18.4 | 4.46 | 0.2102 | ±0.0026 |
| 21.7 | 5.25 | 0.1028 | ±0.0035 |
| 26.4 | 6.37 | 0.0539 | ±0.0019 |
| 33.4 | 8.07 | 0.0523 | ±0.0014 |

Limits and warnings
The bars cover the sampling alone. Incoherent scattering, absorption, scattering by several phonons and the modes' widths are left out, as is which Q and E an instrument can reach.
In F2-2 46% of the rms force at 600 K isn't harmonic, so its values at that temperature and above are rough.
No separate long-range electric term is added to the phonons, so the splitting of longitudinal from transverse optical modes is missing at Γ and rough near it.

Wall time and hardware
The phonons, the pair distributions and the neutron spectra together, in the learned potential, for F2-2 (30 atoms in the cell): 17 s on one H100 and 20 CPU cores, both shared with up to five other calculations.
